# More states and competing phases in DFT: CaSm5Po4P3

DFT here is VASP in r²SCAN+rVV10.

SmPo, as DFT relaxed it:
Fm-3m; a 6.406, b 6.406, c 6.406, α 90.0, β 90.0, γ 90.0
Sm 4b 0.500 0.000 0.000
Po 4a 0.000 0.000 0.000
Sm has 6 Po at 3.20 Å.

The relaxation of SmPo on the coarser k-mesh, printed by the script:
step  energy/eV  volume/Å³  force/(eV/Å)  pressure/GPa  cycles
   1  -90.84037      65.69             0         0.097       9
   2   -90.8404     65.732             0         0.062      12

VASP's OSZICAR for SmPo, on the final 9×9×9 k-mesh:
       N       E                     dE             d eps       ncg     rms          rms(c)
DAV:   1    -0.908389257804E+02   -0.90839E+02   -0.45822E-01  2944   0.855E+00    0.423E-01
DAV:   2    -0.908399642005E+02   -0.10384E-02   -0.10590E-02  2720   0.116E+00    0.274E-01
DAV:   3    -0.908409361021E+02   -0.97190E-03   -0.27169E-03  3168   0.496E-01    0.943E-02
DAV:   4    -0.908410983327E+02   -0.16223E-03   -0.35127E-04  2960   0.326E-01    0.221E-02
DAV:   5    -0.908411069918E+02   -0.86591E-05   -0.31454E-05  2944   0.656E-02    0.691E-03
DAV:   6    -0.908411067916E+02    0.20018E-06   -0.27500E-06  3376   0.156E-02
   1 F= -.90841107E+02 E0= -.90838076E+02  d E =-.606171E-02
